# Powder patterns and thermal motion: Li4Fe2SnBr14, polymorph S270

DFT here is VASP in r²SCAN+rVV10.

The nominal charges in Li4Fe2SnBr14 are Li +1, Fe +3, Sn +4 and Br -1.

Conventional cell of polymorph S270 at 300 K, from DFT's static cell and the learned potential's expansion by zero-point and thermal motion together
| Space group | a (Å) | b | c | α (°) | β | γ |
| --- | --- | --- | --- | --- | --- | --- |
| P1 | 6.765 | 6.861 | 13.602 | 99.4 | 102.7 | 97.7 |

Its highest X-ray peaks from 2θ = 3.1° to 70°, simulated for a wavelength of 1.5406 Å and lines 0.12° wide, each given by the reflection that adds the most at its top, and how far the learned potential's own cell would shift that
| h k l | d (Å) | 2θ (°) | Peak's height (highest = 100) | Shift in 2θ (°) |
| --- | --- | --- | --- | --- |
| 2 0 −2 | 3.244 | 27.47 | 50 | 0.16 |
| 1 −2 0 | 3.203 | 27.83 | 47 | 0.15 |
| 0 1 −4 | 3.182 | 28.02 | 100 | 0.17 |
| 1 2 −2 | 2.843 | 31.44 | 60 | 0.17 |
| −1 1 4 | 2.799 | 31.94 | 56 | 0.17 |
| 2 −1 2 | 2.683 | 33.37 | 48 | 0.18 |

Mean square displacements in S270 at 300 K, in the learned potential (Å²)
| Li | Fe | Br | Sn |
| --- | --- | --- | --- |
| 0.0455 | 0.0229 | 0.0262 | 0.0163 |

Limits and warnings
Texture, absorption, anomalous scattering and diffuse scattering are left out.
The neutron pattern is the nuclei's alone, with no magnetic lines.
In S270 63% of the rms force at 600 K isn't harmonic, so its values at that temperature and above are rough.
For Li in S270 60% of the rms force isn't harmonic at 300 K, so that element's motion is rough from there.
No separate long-range electric term is added to the phonons, so the splitting of longitudinal from transverse optical modes is missing at Γ and rough near it.
Fluorescence from Fe would raise the background at this wavelength (copper Kα₁).
